# More states and competing phases in DFT: Cr2SnCl10

DFT here is VASP in r²SCAN+rVV10.

CrCl2, as DFT relaxed it:
C2/m; a 6.886, b 3.454, c 6.470, α 90.0, β 117.4, γ 90.0
Cr 2a 0.000 0.000 0.000
Cl 4i 0.265 0.000 0.760
Cr has 4 Cl at 2.39 Å.

The relaxation of CrCl2 on the coarser k-mesh, printed by the script:
step  energy/eV  volume/Å³  force/(eV/Å)  pressure/GPa  cycles
   1  -32.18157     79.519        0.0521        -0.815      20
   2  -32.19266     77.935         0.061        -0.738      14
   3  -32.21783     73.943        0.0806        -0.506      15
   4  -32.23632     69.442        0.0597         0.021      14
   5  -32.24061     67.943        0.0782        -0.092      13
   6  -32.24244     68.301        0.0079         0.078      12

VASP's OSZICAR for CrCl2, on the final 8×7×4 k-mesh:
       N       E                     dE             d eps       ncg     rms          rms(c)
DAV:   1     0.197900857469E+03    0.19790E+03   -0.15104E+04 20400   0.120E+03
DAV:   2    -0.282658558075E+02   -0.22617E+03   -0.21307E+03 20648   0.462E+02
DAV:   3    -0.423780133630E+02   -0.14112E+02   -0.13933E+02 20968   0.111E+02
DAV:   4    -0.426105695488E+02   -0.23256E+00   -0.23169E+00 20600   0.127E+01
DAV:   5    -0.426218915779E+02   -0.11322E-01   -0.11310E-01 19256   0.242E+00
DAV:   6    -0.426226533068E+02   -0.76173E-03   -0.76126E-03 21688   0.777E-01    0.125E+01
DAV:   7    -0.319578164561E+02    0.10665E+02   -0.61479E+00 18224   0.626E+01    0.766E+00
DAV:   8    -0.321482087440E+02   -0.19039E+00   -0.55804E-01 22128   0.140E+01    0.558E+00
DAV:   9    -0.322162548621E+02   -0.68046E-01   -0.15702E-01 20312   0.581E+00    0.325E+00
DAV:  10    -0.322375541286E+02   -0.21299E-01   -0.14138E-01 18208   0.905E+00    0.109E+00
DAV:  11    -0.322439246037E+02   -0.63705E-02   -0.86275E-03 20212   0.120E+00    0.484E-01
DAV:  12    -0.322427016925E+02    0.12229E-02   -0.25272E-03 19972   0.127E+00    0.285E-01
DAV:  13    -0.322424539640E+02    0.24773E-03   -0.27881E-03 20168   0.836E-01    0.703E-02
DAV:  14    -0.322424706710E+02   -0.16707E-04   -0.14546E-04 19820   0.168E-01    0.488E-02
DAV:  15    -0.322424780993E+02   -0.74283E-05   -0.27133E-05 19548   0.630E-02    0.293E-02
DAV:  16    -0.322424797892E+02   -0.16899E-05   -0.11030E-05 19704   0.433E-02    0.116E-02
DAV:  17    -0.322424766147E+02    0.31744E-05   -0.78125E-07 14244   0.162E-02    0.526E-03
DAV:  18    -0.322424778256E+02   -0.12109E-05   -0.54845E-07  8880   0.147E-02    0.153E-03
DAV:  19    -0.322424782697E+02   -0.44406E-06   -0.23458E-07  9276   0.929E-03
   1 F= -.32242478E+02 E0= -.32242478E+02  d E =-.454559E-19  mag=     4.0000

CrCl4, as DFT relaxed it:
P-31m; a 11.665, b 11.665, c 5.599, α 90.0, β 90.0, γ 120.0
Cr 6i 0.827 0.653 0.000
Cl 12l 0.170 0.493 0.758
Cl 6k 0.000 0.671 0.763
Cl 6k 0.173 0.000 0.775
Cr has 6 Cl at 2.19–2.38 Å.

The relaxation of CrCl4 on the coarser k-mesh, printed by the script:
step   energy/eV  volume/Å³  force/(eV/Å)  pressure/GPa  cycles
   1     -270.99    858.371        0.2358         -0.62      23
   2  -271.07695    841.317          0.24        -0.592      13
   3  -271.26878     808.36        0.2449        -0.503      14
   4   -271.4502    777.185         0.241        -0.351      13
   5   -271.6145    748.147         0.216        -0.164      13
   6  -271.83059    717.333        0.3688         0.139       5
   7  -272.02196    687.678        0.5307          0.57      13
   8  -272.11618    673.903         0.555         0.567      14
   9  -272.17472    664.319        0.5275         0.512      12
  10  -272.22105    654.332        0.3499         0.346      13
  11   -272.2434    655.231        0.1965          0.18      13
  12  -272.26129    660.553        0.0284         -0.02      15
  13  -272.15919    660.553          0.12        -0.069      21
  14  -272.14075    673.845        0.1171        -0.454      35
  15   -272.1657    659.702        0.0215         0.129      12

VASP's OSZICAR for CrCl4, on the final 6×4×4 k-mesh:
       N       E                     dE             d eps       ncg     rms          rms(c)
DAV:   1     0.460049061474E+04    0.46005E+04   -0.11472E+05 13104   0.178E+03
DAV:   2     0.748999006760E+03   -0.38515E+04   -0.36623E+04 18344   0.961E+02
DAV:   3    -0.205878492894E+03   -0.95488E+03   -0.89329E+03 22676   0.568E+02
DAV:   4    -0.375294280464E+03   -0.16942E+03   -0.16370E+03 22468   0.344E+02
DAV:   5    -0.393494505503E+03   -0.18200E+02   -0.17585E+02 22288   0.115E+02
DAV:   6    -0.396082085177E+03   -0.25876E+01   -0.24496E+01 22728   0.255E+01    0.558E+01
DAV:   7    -0.269135067292E+03    0.12695E+03   -0.11652E+02 20888   0.116E+02    0.238E+01
DAV:   8    -0.272614269991E+03   -0.34792E+01   -0.28616E+01 21872   0.508E+01    0.251E+01
DAV:   9    -0.272142145551E+03    0.47212E+00   -0.43485E+00 19808   0.487E+01    0.189E+01
DAV:  10    -0.271753397946E+03    0.38875E+00   -0.46967E+00 22008   0.210E+01    0.448E+00
DAV:  11    -0.272272907185E+03   -0.51951E+00   -0.91196E-01 20856   0.811E+00    0.493E+00
DAV:  12    -0.272198473196E+03    0.74434E-01   -0.18027E-01 19600   0.970E+00    0.164E+00
DAV:  13    -0.272219980170E+03   -0.21507E-01   -0.80014E-02 21664   0.221E+00    0.121E+00
DAV:  14    -0.272207019392E+03    0.12961E-01   -0.22272E-02 22512   0.215E+00    0.490E-01
DAV:  15    -0.272206569181E+03    0.45021E-03   -0.11810E-02 22144   0.687E-01    0.202E-01
DAV:  16    -0.272206746664E+03   -0.17748E-03   -0.12370E-03 20528   0.300E-01    0.132E-01
DAV:  17    -0.272206712851E+03    0.33813E-04   -0.28077E-04 20056   0.147E-01    0.769E-02
DAV:  18    -0.272206765419E+03   -0.52568E-04   -0.53627E-04 21104   0.188E-01    0.485E-02
DAV:  19    -0.272206742703E+03    0.22716E-04   -0.22504E-05  9816   0.129E-01    0.256E-02
DAV:  20    -0.272206749432E+03   -0.67290E-05   -0.26201E-05  9512   0.487E-02
   1 F= -.27220675E+03 E0= -.27216420E+03  d E =-.850999E-01  mag=    12.0011

Cl, as DFT relaxed it:
Cmce; a 6.240, b 4.033, c 8.147, α 90.0, β 90.0, γ 90.0
Cl 8f 0.500 0.624 0.607
Cl–Cl contacts of 2.01 Å.

The relaxation of Cl on the coarser k-mesh, printed by the script:
step  energy/eV  volume/Å³  force/(eV/Å)  pressure/GPa  cycles
   1  -23.66124    116.635        0.1035        -0.863       8
   2  -23.67282    114.316        0.1078        -0.774       8
   3  -23.70337    108.777        0.0908        -0.521      10
   4  -23.72054    104.016        0.0641        -0.187       9
   5  -23.72229    101.725        0.0062         0.141       8
   6  -23.72254    102.509        0.0015         0.087      10

VASP's OSZICAR for Cl, on the final 10×10×4 k-mesh:
       N       E                     dE             d eps       ncg     rms          rms(c)
DAV:   1    -0.237253834273E+02   -0.23725E+02   -0.67795E-01  6016   0.501E+00    0.147E+00
DAV:   2    -0.237227980516E+02    0.25854E-02   -0.18801E-02  8072   0.640E-01    0.880E-01
DAV:   3    -0.237225811953E+02    0.21686E-03   -0.40107E-03  7096   0.297E-01    0.803E-02
DAV:   4    -0.237225615765E+02    0.19619E-04   -0.32160E-04  7400   0.830E-02    0.334E-02
DAV:   5    -0.237225591882E+02    0.23884E-05   -0.34636E-05  7776   0.254E-02    0.232E-02
DAV:   6    -0.237225604583E+02   -0.12701E-05   -0.29914E-06  7424   0.112E-02    0.831E-03
DAV:   7    -0.237225612304E+02   -0.77212E-06   -0.10782E-06  4920   0.471E-03
   1 F= -.23722561E+02 E0= -.23722561E+02  d E =-.555138E-15

SnCl2, as DFT relaxed it:
Pnma; a 7.809, b 4.327, c 9.265, α 90.0, β 90.0, γ 90.0
Sn 4c 0.769 0.750 0.573
Cl 4c 0.523 0.250 0.847
Cl 4c 0.143 0.250 0.077
Sn has 5 Cl at 2.65–3.03 Å.

The relaxation of SnCl2 on the coarser k-mesh, printed by the script:
step   energy/eV  volume/Å³  force/(eV/Å)  pressure/GPa  cycles
   1  -157.59972    334.158        0.0496        -0.642      10
   2  -157.63161    327.505        0.0586         -0.38      12
   3  -157.66107    318.119        0.0463        -0.018      13
   4   -157.6646    312.557        0.0144         0.179      13
   5  -157.66547    313.908        0.0029         0.176      10
   6  -157.64499    323.949        0.0484        -0.509      13
   7  -157.66515    315.564        0.0066        -0.035      13
   8  -157.66547    314.776        0.0023        -0.084      10
   9  -157.63632    303.288        0.0533         0.952      12
  10  -157.66525    313.073        0.0046         0.123      11

VASP's OSZICAR for SnCl2, on the final 5×3×3 k-mesh:
       N       E                     dE             d eps       ncg     rms          rms(c)
DAV:   1    -0.157612722364E+03   -0.15761E+03   -0.36567E+00  2856   0.152E+01    0.251E+00
DAV:   2    -0.157642290085E+03   -0.29568E-01   -0.31580E-01  3288   0.794E+00    0.179E+00
DAV:   3    -0.157666106757E+03   -0.23817E-01   -0.75577E-02  3376   0.177E+00    0.355E-01
DAV:   4    -0.157667610181E+03   -0.15034E-02   -0.10351E-02  3264   0.675E-01    0.170E-01
DAV:   5    -0.157668001340E+03   -0.39116E-03   -0.14762E-03  3248   0.356E-01    0.101E-01
DAV:   6    -0.157667833965E+03    0.16737E-03   -0.93130E-04  2968   0.189E-01    0.322E-02
DAV:   7    -0.157667773356E+03    0.60610E-04   -0.11733E-04  2160   0.739E-02    0.942E-03
DAV:   8    -0.157667707328E+03    0.66028E-04   -0.20124E-05  2152   0.654E-02    0.449E-03
DAV:   9    -0.157667694821E+03    0.12507E-04   -0.24690E-06  1360   0.331E-02    0.153E-03
DAV:  10    -0.157667700167E+03   -0.53462E-05   -0.18064E-06  1344   0.339E-02    0.122E-03
DAV:  11    -0.157667693956E+03    0.62112E-05   -0.14700E-06  1344   0.249E-02    0.674E-04
DAV:  12    -0.157667694393E+03   -0.43715E-06   -0.12670E-06  1344   0.275E-02
   1 F= -.15766769E+03 E0= -.15766769E+03  d E =-.111372E-16

Cr3SnCl13, as DFT relaxed it:
Cm; a 6.058, b 17.296, c 8.695, α 90.0, β 107.3, γ 90.0
Cr 4b 0.476 0.300 0.250
Cr 2a 0.966 0.000 0.247
Sn 2a 0.462 0.000 0.749
Cl 4b 0.569 0.401 0.098
Cl 2a 0.582 0.000 0.062
Cl 4b 0.363 0.401 0.394
Cl 4b 0.864 0.292 0.413
Cl 4b 0.592 0.210 0.087
Cl 4b 0.290 0.118 0.751
Cl 2a 0.835 0.000 0.738
Cl 2a 0.346 0.000 0.433
Cr has 6 Cl at 2.34–2.41 Å; Sn has 5 Cl at 2.29–2.63 Å.

The relaxation of Cr3SnCl13 on the coarser k-mesh, printed by the script:
step   energy/eV  volume/Å³  force/(eV/Å)  pressure/GPa  cycles
   1  -172.23854    446.565         0.328         0.814      24
   2  -172.23044    455.533         0.311         0.579      15
   3  -172.25745     451.18        0.0397        -0.048      18
   4  -172.25938    446.871        0.0416         0.061      15
   5  -172.26018     446.35        0.0318          0.09      13
   6  -172.26347    441.565         0.147         0.127      16
   7  -172.26386    435.858         0.333         0.185      17
   8  -172.27174    439.589        0.1871         0.116      15
   9  -172.27568    435.021        0.3314         0.159      16
  10  -172.28498    437.297        0.2227         0.145      15
  11   -172.2826    432.763        0.2869         0.243      16
  12  -172.29718    436.004        0.1633         0.129      15
  13  -172.29476    433.314        0.2499         0.175      13
  14  -172.30684    435.407        0.0871         0.117      10
  15  -172.30765    435.103        0.0747         0.086      12
  16   -172.3097    435.263        0.0316         0.104      12
  17  -172.30993    435.089        0.0228         0.085      13
  18  -172.30994    434.961        0.0179         0.085      13

VASP's OSZICAR for Cr3SnCl13, on the final 4×3×3 k-mesh:
       N       E                     dE             d eps       ncg     rms          rms(c)
DAV:   1     0.231091607988E+04    0.23109E+04   -0.65669E+04 11640   0.480E+03
DAV:   2     0.307074397615E+03   -0.20038E+04   -0.18778E+04 13792   0.142E+03
DAV:   3    -0.158945368299E+03   -0.46602E+03   -0.44163E+03 13824   0.506E+02
DAV:   4    -0.223487281538E+03   -0.64542E+02   -0.62710E+02 13824   0.235E+02
DAV:   5    -0.229463309897E+03   -0.59760E+01   -0.58242E+01 13088   0.779E+01
DAV:   6    -0.230301088337E+03   -0.83778E+00   -0.82071E+00 13472   0.230E+01    0.384E+01
DAV:   7    -0.170349870458E+03    0.59951E+02   -0.63696E+01 12176   0.103E+02    0.182E+01
DAV:   8    -0.171896530357E+03   -0.15467E+01   -0.86344E+00 13584   0.332E+01    0.156E+01
DAV:   9    -0.172218437861E+03   -0.32191E+00   -0.13176E+00 13384   0.191E+01    0.995E+00
DAV:  10    -0.172187611041E+03    0.30827E-01   -0.12282E+00 13056   0.165E+01    0.368E+00
DAV:  11    -0.172320142008E+03   -0.13253E+00   -0.33009E-01 13192   0.767E+00    0.206E+00
DAV:  12    -0.172322828383E+03   -0.26864E-02   -0.29021E-02 12032   0.161E+00    0.201E+00
DAV:  13    -0.172322477247E+03    0.35114E-03   -0.28499E-03 13296   0.548E-01    0.199E+00
DAV:  14    -0.172318179292E+03    0.42980E-02   -0.60678E-03 12432   0.858E-01    0.181E+00
DAV:  15    -0.172335745215E+03   -0.17566E-01   -0.13995E-01 12344   0.285E+00    0.246E+00
DAV:  16    -0.172321707518E+03    0.14038E-01   -0.24227E-02 12608   0.169E+00    0.209E+00
DAV:  17    -0.172317442358E+03    0.42652E-02   -0.95336E-03 12784   0.586E-01    0.181E+00
DAV:  18    -0.172314202705E+03    0.32397E-02   -0.44296E-03 12816   0.469E-01    0.133E+00
DAV:  19    -0.172311207616E+03    0.29951E-02   -0.49072E-03 12784   0.698E-01    0.764E-01
DAV:  20    -0.172310626979E+03    0.58064E-03   -0.49844E-03 13304   0.496E-01    0.450E-01
DAV:  21    -0.172310456758E+03    0.17022E-03   -0.45421E-04 13104   0.233E-01    0.370E-01
DAV:  22    -0.172310482009E+03   -0.25250E-04   -0.28546E-04 12248   0.156E-01    0.343E-01
DAV:  23    -0.172310583247E+03   -0.10124E-03   -0.68453E-05 10296   0.152E-01    0.304E-01
DAV:  24    -0.172310532246E+03    0.51001E-04   -0.30389E-04 12560   0.145E-01    0.193E-01
DAV:  25    -0.172310530201E+03    0.20447E-05   -0.10460E-04 10832   0.599E-02    0.144E-01
DAV:  26    -0.172310539324E+03   -0.91226E-05   -0.12924E-05  5944   0.539E-02    0.111E-01
DAV:  27    -0.172310522718E+03    0.16606E-04   -0.17986E-04 12224   0.886E-02    0.392E-02
DAV:  28    -0.172310528183E+03   -0.54642E-05   -0.54248E-05  8896   0.523E-02    0.128E-02
DAV:  29    -0.172310529427E+03   -0.12439E-05   -0.39432E-06  5032   0.360E-02
   1 F= -.17231053E+03 E0= -.17231053E+03  d E =-.603311E-39  mag=     9.0000

Cr3Sn2Cl17, as DFT relaxed it:
P1; a 6.017, b 13.230, c 15.390, α 81.8, β 88.4, γ 86.0
Cr 0.653 0.601 0.600
Cr 0.918 0.045 0.430
Cr 0.778 0.324 0.928
Cr 0.153 0.600 0.599
Cr 0.435 0.013 0.323
Cr 0.299 0.196 0.909
Sn 0.372 0.945 0.106
Sn 0.194 0.437 0.313
Sn 0.250 0.033 0.684
Sn 0.768 0.581 0.995
Cl 0.385 0.731 0.549
Cl 0.620 0.936 0.447
Cl 0.616 0.175 0.998
Cl 0.903 0.639 0.482
Cl 0.129 0.916 0.356
Cl 0.102 0.289 0.011
Cl 0.237 0.138 0.392
Cl 0.885 0.698 0.672
Cl 0.976 0.235 0.826
Cl 0.743 0.113 0.295
Cl 0.397 0.570 0.718
Cl 0.459 0.344 0.842
Cl 0.739 0.160 0.501
Cl 0.893 0.481 0.865
Cl 0.919 0.465 0.646
Cl 0.427 0.498 0.531
Cl 0.609 0.414 0.038
Cl 0.076 0.956 0.562
Cl 0.565 0.386 0.318
Cl 0.003 0.965 0.789
Cl 0.621 0.633 0.126
Cl 0.020 0.378 0.443
Cl 0.215 0.200 0.618
Cl 0.600 0.704 0.891
Cl 0.557 0.922 0.676
Cl 0.149 0.612 0.282
Cl 0.139 0.594 0.021
Cl 0.658 0.912 0.010
Cl 0.120 0.822 0.133
Cl 0.281 0.091 0.184
Cl 0.144 0.045 0.985
Cl 0.053 0.364 0.201
Cl 0.475 0.100 0.810
Cl 0.599 0.887 0.240
Cr has 6 Cl at 2.21–2.44 Å; Sn has 4 or 5 Cl at 2.28–2.69 Å.

The relaxation of Cr3Sn2Cl17 on the coarser k-mesh, printed by the script:
step   energy/eV  volume/Å³  force/(eV/Å)  pressure/GPa  cycles
   1  -449.71732   1199.648        0.3549         0.998      28
   2  -449.72418   1223.789        0.3408         0.736      15
   3  -449.79263   1212.185        0.0209         0.118      12
   4  -449.79114   1204.944         0.019         0.128      12
   5  -449.79343   1209.504        0.0096         0.119      14

VASP's OSZICAR for Cr3Sn2Cl17, on the final 4×2×2 k-mesh:
       N       E                     dE             d eps       ncg     rms          rms(c)
DAV:   1     0.811174853935E+04    0.81117E+04   -0.13256E+05 21536   0.578E+03
DAV:   2     0.319179095920E+04   -0.49200E+04   -0.42254E+04 19880   0.214E+03
DAV:   3     0.617249678685E+03   -0.25745E+04   -0.23899E+04 21576   0.846E+02
DAV:   4    -0.291318951621E+03   -0.90857E+03   -0.85811E+03 22296   0.561E+02
DAV:   5    -0.519066563516E+03   -0.22775E+03   -0.22075E+03 22672   0.382E+02
DAV:   6    -0.571800693864E+03   -0.52734E+02   -0.51376E+02 22896   0.189E+02    0.671E+01
DAV:   7    -0.433340952568E+03    0.13846E+03   -0.19247E+02 19840   0.148E+02    0.307E+01
DAV:   8    -0.447186286685E+03   -0.13845E+02   -0.12809E+02 23040   0.675E+01    0.269E+01
DAV:   9    -0.448405746276E+03   -0.12195E+01   -0.13518E+01 17920   0.624E+01    0.184E+01
DAV:  10    -0.449003568931E+03   -0.59782E+00   -0.18609E+01 23040   0.331E+01    0.855E+00
DAV:  11    -0.449643060326E+03   -0.63949E+00   -0.28688E+00 19640   0.214E+01    0.578E+00
DAV:  12    -0.449902872891E+03   -0.25981E+00   -0.21823E+00 22968   0.118E+01    0.473E+00
DAV:  13    -0.449855638342E+03    0.47235E-01   -0.18502E-01 20384   0.706E+00    0.320E+00
DAV:  14    -0.449835047221E+03    0.20591E-01   -0.47872E-01 22472   0.727E+00    0.138E+00
DAV:  15    -0.449841316280E+03   -0.62691E-02   -0.11549E-01 21304   0.300E+00    0.966E-01
DAV:  16    -0.449839219581E+03    0.20967E-02   -0.27197E-02 22608   0.137E+00    0.729E-01
DAV:  17    -0.449836505133E+03    0.27144E-02   -0.77452E-03 22264   0.833E-01    0.420E-01
DAV:  18    -0.449834619870E+03    0.18853E-02   -0.60292E-03 22728   0.668E-01    0.202E-01
DAV:  19    -0.449833919748E+03    0.70012E-03   -0.30825E-03 21984   0.404E-01    0.139E-01
DAV:  20    -0.449833852995E+03    0.66753E-04   -0.14318E-03 20536   0.204E-01    0.109E-01
DAV:  21    -0.449833717713E+03    0.13528E-03   -0.12324E-04 16872   0.125E-01    0.828E-02
DAV:  22    -0.449832990186E+03    0.72753E-03   -0.46895E-04 17760   0.342E-01    0.990E-02
DAV:  23    -0.449832829538E+03    0.16065E-03   -0.12975E-03 20000   0.240E-01    0.117E-01
DAV:  24    -0.449832860845E+03   -0.31307E-04   -0.88929E-04 19464   0.125E-01    0.762E-02
DAV:  25    -0.449832834973E+03    0.25872E-04   -0.26486E-05 10288   0.750E-02    0.570E-02
DAV:  26    -0.449832819569E+03    0.15404E-04   -0.14737E-04 13824   0.116E-01    0.445E-02
DAV:  27    -0.449832827384E+03   -0.78153E-05   -0.32943E-04 18480   0.725E-02    0.411E-02
DAV:  28    -0.449832817883E+03    0.95007E-05   -0.15463E-05  8456   0.653E-02
   1 F= -.44983282E+03 E0= -.44983282E+03  d E =-.757312E-60  mag=    18.0000

Cr4SnCl16, as DFT relaxed it:
P1; a 5.913, b 12.112, c 16.265, α 72.0, β 87.5, γ 88.7
Cr 0.220 0.211 0.251
Cr 0.686 0.814 0.594
Cr 0.250 0.115 0.901
Cr 0.213 0.718 0.244
Cr 0.721 0.211 0.251
Cr 0.186 0.814 0.594
Cr 0.750 0.115 0.902
Cr 0.712 0.718 0.244
Sn 0.214 0.320 0.563
Sn 0.220 0.609 0.932
Cl 0.478 0.330 0.149
Cl 0.508 0.967 0.895
Cl 0.457 0.244 0.353
Cl 0.950 0.789 0.488
Cl 0.955 0.600 0.346
Cl 0.993 0.263 0.907
Cl 0.976 0.685 0.141
Cl 0.928 0.689 0.691
Cl 0.964 0.092 0.352
Cl 0.442 0.937 0.494
Cl 0.013 0.087 0.797
Cl 0.956 0.868 0.245
Cl 0.469 0.837 0.142
Cl 0.424 0.841 0.699
Cl 0.486 0.140 0.007
Cl 0.469 0.568 0.244
Cl 0.964 0.361 0.251
Cl 0.443 0.666 0.589
Cl 0.995 0.992 0.001
Cl 0.984 0.178 0.148
Cl 0.477 0.061 0.250
Cl 0.929 0.962 0.601
Cl 0.508 0.239 0.804
Cl 0.449 0.752 0.347
Cl 0.500 0.650 0.011
Cl 0.986 0.469 0.019
Cl 0.420 0.152 0.619
Cl 0.051 0.395 0.666
Cl 0.447 0.461 0.475
Cl 0.934 0.279 0.484
Cl 0.015 0.777 0.876
Cl 0.383 0.534 0.829
Cr has 6 Cl at 2.34–2.36 Å; Sn has 4 Cl at 2.29–2.30 Å.

The relaxation of Cr4SnCl16 on the coarser k-mesh, printed by the script:
step   energy/eV  volume/Å³  force/(eV/Å)  pressure/GPa  cycles
   1  -423.83932   1089.622        0.3127         1.093      23
   2  -423.85407   1111.541        0.3052         0.889      14
   3  -423.92534   1108.668        0.0765         0.277      14
   4  -423.92985   1107.039        0.0185         0.057      11

VASP's OSZICAR for Cr4SnCl16, on the final 4×2×2 k-mesh:
       N       E                     dE             d eps       ncg     rms          rms(c)
DAV:   1     0.735434020270E+04    0.73543E+04   -0.14622E+05 18760   0.451E+03
DAV:   2     0.235265602799E+04   -0.50017E+04   -0.44548E+04 20744   0.173E+03
DAV:   3     0.222598446095E+03   -0.21301E+04   -0.19885E+04 21520   0.819E+02
DAV:   4    -0.398481292535E+03   -0.62108E+03   -0.59024E+03 21696   0.510E+02
DAV:   5    -0.529866874222E+03   -0.13139E+03   -0.12656E+03 21920   0.293E+02
DAV:   6    -0.558620270933E+03   -0.28753E+02   -0.27811E+02 22272   0.154E+02    0.608E+01
DAV:   7    -0.415795805480E+03    0.14282E+03   -0.23734E+02 21576   0.128E+02    0.291E+01
DAV:   8    -0.421780786182E+03   -0.59850E+01   -0.53248E+01 22272   0.579E+01    0.248E+01
DAV:   9    -0.423472959061E+03   -0.16922E+01   -0.10109E+01 22144   0.304E+01    0.174E+01
DAV:  10    -0.423556111545E+03   -0.83152E-01   -0.55534E+00 21936   0.202E+01    0.584E+00
DAV:  11    -0.424034971370E+03   -0.47886E+00   -0.13522E+00 22000   0.118E+01    0.348E+00
DAV:  12    -0.424050723049E+03   -0.15752E-01   -0.19322E-01 22208   0.479E+00    0.286E+00
DAV:  13    -0.424023963611E+03    0.26759E-01   -0.38667E-02 22128   0.275E+00    0.171E+00
DAV:  14    -0.424005044032E+03    0.18920E-01   -0.76353E-02 21176   0.177E+00    0.776E-01
DAV:  15    -0.424005912942E+03   -0.86891E-03   -0.16453E-02 21264   0.112E+00    0.421E-01
DAV:  16    -0.424005267971E+03    0.64497E-03   -0.20529E-03 21880   0.382E-01    0.310E-01
DAV:  17    -0.424003982349E+03    0.12856E-02   -0.18869E-03 20760   0.446E-01    0.141E-01
DAV:  18    -0.424003911660E+03    0.70689E-04   -0.21391E-03 18720   0.207E-01    0.834E-02
DAV:  19    -0.424003808349E+03    0.10331E-03   -0.20700E-04 17104   0.135E-01    0.649E-02
DAV:  20    -0.424003760463E+03    0.47885E-04   -0.22237E-05  9872   0.859E-02    0.335E-02
DAV:  21    -0.424003698659E+03    0.61805E-04   -0.34579E-04 16352   0.140E-01    0.422E-02
DAV:  22    -0.424003732098E+03   -0.33439E-04   -0.38872E-04 18224   0.707E-02    0.282E-02
DAV:  23    -0.424003734034E+03   -0.19360E-05   -0.12171E-05  9296   0.502E-02
   1 F= -.42400373E+03 E0= -.42400373E+03  d E =-.124010E-16  mag=    24.0009

CrSnCl7, as DFT relaxed it:
P-1; a 6.100, b 7.961, c 9.399, α 86.6, β 76.7, γ 83.6
Cr 2i 0.570 0.860 0.861
Sn 2i 0.150 0.695 0.699
Cl 2i 0.654 0.131 0.900
Cl 2i 0.732 0.022 0.242
Cl 2i 0.619 0.281 0.535
Cl 2i 0.816 0.859 0.627
Cl 2i 0.043 0.423 0.693
Cl 2i 0.457 0.593 0.831
Cl 2i 0.123 0.271 0.050
Cr has 6 Cl at 2.34–2.36 Å; Sn has 6 Cl at 2.33–2.57 Å.

The relaxation of CrSnCl7 on the coarser k-mesh, printed by the script:
step   energy/eV  volume/Å³  force/(eV/Å)  pressure/GPa  cycles
   1  -186.14271    434.651        0.3232         1.253      20
   2  -186.14802    443.396        0.3162         0.909      13
   3  -186.18019    441.145        0.0115         0.126      14

VASP's OSZICAR for CrSnCl7, on the final 4×3×3 k-mesh:
       N       E                     dE             d eps       ncg     rms          rms(c)
DAV:   1     0.206685840891E+04    0.20669E+04   -0.68744E+04 14724   0.631E+03
DAV:   2     0.274025723480E+03   -0.17928E+04   -0.16877E+04 15096   0.164E+03
DAV:   3    -0.152526024472E+03   -0.42655E+03   -0.39826E+03 15160   0.458E+02
DAV:   4    -0.229435256903E+03   -0.76909E+02   -0.73286E+02 15136   0.234E+02
DAV:   5    -0.240350835167E+03   -0.10916E+02   -0.10588E+02 15192   0.103E+02
DAV:   6    -0.241778295607E+03   -0.14275E+01   -0.13964E+01 15064   0.421E+01    0.432E+01
DAV:   7    -0.184627823304E+03    0.57150E+02   -0.12948E+02 13728   0.102E+02    0.224E+01
DAV:   8    -0.185704862261E+03   -0.10770E+01   -0.61960E+00 15200   0.448E+01    0.179E+01
DAV:   9    -0.185651613745E+03    0.53249E-01   -0.45155E+00 14640   0.506E+01    0.836E+00
DAV:  10    -0.186028532902E+03   -0.37692E+00   -0.11790E+00 14424   0.984E+00    0.660E+00
DAV:  11    -0.186134196138E+03   -0.10566E+00   -0.18648E-01 14832   0.539E+00    0.355E+00
DAV:  12    -0.186176562834E+03   -0.42367E-01   -0.16044E-01 14200   0.100E+01    0.197E+00
DAV:  13    -0.186182338888E+03   -0.57761E-02   -0.46344E-02 14704   0.234E+00    0.678E-01
DAV:  14    -0.186182281248E+03    0.57640E-04   -0.32682E-03 14560   0.809E-01    0.506E-01
DAV:  15    -0.186181853973E+03    0.42727E-03   -0.13204E-03 14208   0.680E-01    0.345E-01
DAV:  16    -0.186181905866E+03   -0.51893E-04   -0.55714E-04 14264   0.216E-01    0.781E-02
DAV:  17    -0.186181924810E+03   -0.18944E-04   -0.82408E-05 12384   0.128E-01    0.619E-02
DAV:  18    -0.186181936641E+03   -0.11830E-04   -0.82318E-06  6776   0.444E-02    0.386E-02
DAV:  19    -0.186181949340E+03   -0.12699E-04   -0.19079E-05  7368   0.481E-02    0.169E-02
DAV:  20    -0.186181949759E+03   -0.41882E-06   -0.60525E-06  5856   0.567E-02
   1 F= -.18618195E+03 E0= -.18618195E+03  d E =-.940616E-17  mag=     6.0001
